# A pull to the peak of the stress for YF3: Y2Si3Se3F30

Its self-consistent runs. A gap that is reported also takes in k-points off these meshes
| Program | Functional | Cutoff (eV) | Cell | Å³/atom | k-points | Energy (eV) | Band edges on its mesh (eV) | Pressure (GPa) | Largest force (eV/Å) |
| --- | --- | --- | --- | --- | --- | --- | --- | --- | --- |
| Our DFT code | r2scan+rvv10 | 500 | Y4F12 | 11.905 | 20 | −25183.34306 | 4.9940 13.6670 | −0.639 | 0.0011 |
| Our DFT code | r2scan+rvv10 | 500 | Y4F12 | 12.041 | 20 | −25183.32027 | 4.8754 13.4824 | −2.263 | 0.0016 |
| Our DFT code | r2scan+rvv10 | 500 | Y4F12 | 12.004 | 20 | −25183.33158 | 4.8861 13.5272 | −1.715 | 0.0004 |
| Our DFT code | r2scan+rvv10 | 500 | Y4F12 | 11.878 | 20 | −25183.34449 | 5.0138 13.7030 | −0.283 | 0.0006 |
| Our DFT code | r2scan+rvv10 | 500 | Y4F12 | 11.879 | 20 | −25183.34446 | 5.0132 13.7016 | −0.296 | 0.0011 |
| Our DFT code | r2scan+rvv10 | 500 | Y4F12 | 11.945 | 20 | −25183.27993 | 4.9077 13.5580 | 0.324 | 0.0007 |
| Our DFT code | r2scan+rvv10 | 500 | Y4F12 | 12.034 | 20 | −25183.28574 | 4.8200 13.4376 | −0.696 | 0.0007 |
| Our DFT code | r2scan+rvv10 | 500 | Y4F12 | 12.037 | 20 | −25183.28580 | 4.8185 13.4331 | −0.737 | 0.0024 |
| Our DFT code | r2scan+rvv10 | 500 | Y4F12 | 11.902 | 20 | −25183.32990 | 4.9771 13.6472 | −0.172 | 0.0010 |
| Our DFT code | r2scan+rvv10 | 500 | Y4F12 | 11.930 | 20 | −25183.33034 | 4.9506 13.6090 | −0.498 | 0.0023 |
| Our DFT code | r2scan+rvv10 | 500 | Y4F12 | 11.930 | 20 | −25183.33035 | 4.9504 13.6084 | −0.508 | 0.0014 |
| Our DFT code | r2scan+rvv10 | 500 | Y4F12 | 11.980 | 20 | −25183.31005 | 4.8880 13.5223 | −0.620 | 0.0005 |
| Our DFT code | r2scan+rvv10 | 500 | Y4F12 | 11.982 | 20 | −25183.31004 | 4.8863 13.5193 | −0.646 | 0.0010 |
| Our DFT code | r2scan+rvv10 | 500 | Y4F12 | 12.033 | 20 | −25183.28581 | 4.8216 13.4379 | −0.694 | 0.0003 |
| Our DFT code | r2scan+rvv10 | 500 | Y4F12 | 12.037 | 20 | −25183.28581 | 4.8190 13.4331 | −0.737 | 0.0016 |
| Our DFT code | r2scan+rvv10 | 500 | Y4F12 | 12.090 | 20 | −25183.25926 | 4.7517 13.3554 | −0.750 | 0.0004 |
| Our DFT code | r2scan+rvv10 | 500 | Y4F12 | 12.093 | 20 | −25183.25924 | 4.7496 13.3510 | −0.788 | 0.0019 |
| Our DFT code | r2scan+rvv10 | 500 | Y4F12 | 12.147 | 20 | −25183.23134 | 4.6807 13.2760 | −0.787 | 0.0006 |
| Our DFT code | r2scan+rvv10 | 500 | Y4F12 | 12.150 | 20 | −25183.23134 | 4.6786 13.2723 | −0.817 | 0.0009 |
| Our DFT code | r2scan+rvv10 | 500 | Y4F12 | 12.207 | 20 | −25183.20266 | 4.6114 13.1982 | −0.826 | 0.0005 |
| Our DFT code | r2scan+rvv10 | 500 | Y4F12 | 12.209 | 20 | −25183.20268 | 4.6092 13.1946 | −0.854 | 0.0010 |
| Our DFT code | r2scan+rvv10 | 500 | Y4F12 | 12.268 | 20 | −25183.17291 | 4.5428 13.1203 | −0.875 | 0.0004 |
| Our DFT code | r2scan+rvv10 | 500 | Y4F12 | 12.325 | 20 | −25183.14212 | 4.4786 13.0477 | −0.896 | 0.0015 |
| Our DFT code | r2scan+rvv10 | 500 | Y4F12 | 12.328 | 20 | −25183.14215 | 4.4764 13.0436 | −0.925 | 0.0011 |
| Our DFT code | r2scan+rvv10 | 500 | Y4F12 | 12.387 | 20 | −25183.11014 | 4.4121 12.9677 | −0.977 | 0.0003 |
| Our DFT code | r2scan+rvv10 | 500 | Y4F12 | 12.445 | 20 | −25183.07626 | 4.3509 12.8928 | −1.027 | 0.0023 |
| Our DFT code | r2scan+rvv10 | 500 | Y4F12 | 12.502 | 20 | −25183.04037 | 4.2911 12.8154 | −1.102 | 0.0047 |
| Our DFT code | r2scan+rvv10 | 500 | Y4F12 | 12.723 | 20 | −25182.87015 | 4.0891 12.5179 | −1.481 | 0.0052 |
| Our DFT code | r2scan+rvv10 | 500 | Y4F12 | 12.722 | 20 | −25182.87018 | 4.0867 12.5179 | −1.466 | 0.0046 |
| Our DFT code | r2scan+rvv10 | 500 | Y4F12 | 12.927 | 20 | −25182.64742 | 3.9327 12.2407 | −2.024 | 0.0097 |
| Our DFT code | r2scan+rvv10 | 500 | Y4F12 | 12.921 | 20 | −25182.64751 | 3.9352 12.2476 | −1.953 | 0.0101 |
| Our DFT code | r2scan+rvv10 | 500 | Y4F12 | 13.105 | 20 | −25182.36475 | 3.8242 11.9997 | −2.578 | 0.0119 |
| Our DFT code | r2scan+rvv10 | 500 | Y4F12 | 13.096 | 20 | −25182.36501 | 3.8301 12.0083 | −2.539 | 0.0061 |
| Our DFT code | r2scan+rvv10 | 500 | Y4F12 | 13.087 | 20 | −25182.36506 | 3.8380 12.0176 | −2.484 | 0.0034 |
| Our DFT code | r2scan+rvv10 | 500 | Y4F12 | 13.237 | 20 | −25182.01958 | 3.7710 11.8133 | −3.064 | 0.0111 |
| Our DFT code | r2scan+rvv10 | 500 | Y4F12 | 13.371 | 20 | −25181.61244 | 3.7279 11.6310 | −3.666 | 0.0100 |
| Our DFT code | r2scan+rvv10 | 500 | Y4F12 | 13.358 | 20 | −25181.61263 | 3.7398 11.6441 | −3.623 | 0.0052 |
| Our DFT code | r2scan+rvv10 | 500 | Y4F12 | 13.461 | 20 | −25181.15093 | 3.7228 11.4031 | −4.172 | 0.0067 |
| Our DFT code | r2scan+rvv10 | 500 | Y4F12 | 13.547 | 20 | −25180.65418 | 3.6986 11.1390 | −4.440 | 0.0059 |
| Our DFT code | r2scan+rvv10 | 500 | Y4F12 | 13.526 | 20 | −25180.65439 | 3.7188 11.1625 | −4.378 | 0.0040 |
| Our DFT code | r2scan+rvv10 | 500 | Y4F12 | 13.572 | 20 | −25180.16356 | 3.6948 10.9594 | −4.163 | 0.0080 |
| Our DFT code | r2scan+rvv10 | 500 | Y4F12 | 13.547 | 20 | −25180.16472 | 3.7183 10.9891 | −4.229 | 0.0062 |
| Our DFT code | r2scan+rvv10 | 500 | Y4F12 | 13.498 | 20 | −25180.16508 | 3.7675 11.0451 | −4.164 | 0.0086 |
| Our DFT code | r2scan+rvv10 | 500 | Y4F12 | 13.496 | 20 | −25180.90517 | 3.7237 11.2791 | −4.356 | 0.0105 |
| Our DFT code | r2scan+rvv10 | 500 | Y4F12 | 13.476 | 20 | −25180.90519 | 3.7413 11.3006 | −4.237 | 0.0034 |
| Our DFT code | r2scan+rvv10 | 500 | Y4F12 | 13.515 | 20 | −25180.40463 | 3.7445 11.0954 | −4.278 | 0.0093 |
